# Inelastic neutron scattering: CrGaPRu3O9, polymorph S32

The nominal charges in CrGaPRu3O9 are Cr +3, Ga +3, P +3, Ru +3 and O -2.

Inelastic neutron scattering of polymorph S32: peaks of a powder's coherent one-phonon spectrum at 20 K, from the learned potential's phonons, averaged over Q from 2 to 10 1/Å
A peak is a bin, 1.30 meV wide, that stands over three combined standard errors above the dip between it and any higher one. The search starts after the first bin that lies wholly above 0.1 THz, and at most the ten highest are listed.
| Energy (meV) | THz | S (fm² per meV and atom) | Standard error of S over ten batches of directions |
| --- | --- | --- | --- |
| 22.8 | 5.52 | 0.0436 | ±0.0015 |
| 31.9 | 7.72 | 0.0366 | ±0.0009 |
| 39.8 | 9.61 | 0.0347 | ±0.0006 |
| 43.7 | 10.56 | 0.0321 | ±0.0011 |
| 48.9 | 11.82 | 0.0326 | ±0.0011 |
| 52.8 | 12.77 | 0.0371 | ±0.0010 |
| 58.0 | 14.03 | 0.0303 | ±0.0010 |
| 60.6 | 14.66 | 0.0440 | ±0.0008 |
| 68.4 | 16.55 | 0.0518 | ±0.0009 |
| 75.0 | 18.12 | 0.0403 | ±0.0005 |

Limits and warnings
The bars cover the sampling alone. Incoherent scattering, absorption, scattering by several phonons and the modes' widths are left out, as is which Q and E an instrument can reach.
No separate long-range electric term is added to the phonons, so the splitting of longitudinal from transverse optical modes is missing at Γ and rough near it.
The potential has no spins, and magnetic scattering is left out.

Wall time and hardware
The phonons, the pair distributions and the neutron spectra together, in the learned potential, for S32 (30 atoms in the cell): 55 s on one H100 and 20 CPU cores, both shared with up to five other calculations.
